# A search for the easiest hydrolysis for S2: Cr2SnCl10

Its self-consistent runs, the preliminary ones and those for corrections included. Energies and band edges depend on the cutoff and k-points, and different programs and functionals share no zero
| Program | Functional | Cutoff (eV) | Cell | Å³/atom | k-points | Energy (eV) | Pressure (GPa) | Largest force (eV/Å) |
| --- | --- | --- | --- | --- | --- | --- | --- | --- |
| VASP | r2scan+rvv10 (spin) | 500 | Cr2Cl6 | 23.656 | 5 | −79.96390 |  | 0.0427 |
| VASP | r2scan+rvv10 (spin) | 600 | Cr2Cl6 | 22.091 | 5 | −80.05510 | 0.007 | 0.0025 |
| VASP | r2scan+rvv10 | 500 | Cr2Cl6 | 22.091 | 5 | −74.74173 |  | 0.5092 |
| VASP | r2scan+rvv10 (spin) | 500 | Cr2Cl6 | 22.091 | 5 | −80.00689 |  | 0.0048 |
| VASP | r2scan+rvv10 (spin) | 500 | Cr2Cl6 | 22.091 | 5 | −79.98529 |  | 0.0216 |
| VASP | r2scan+rvv10 (spin) | 500 | Cr4Cl12 | 22.091 | 4 | −160.01403 |  | 0.0074 |
| VASP | r2scan+rvv10 (spin) | 500 | Cr2Cl6 | 22.091 | 8 | −80.00792 |  | 0.0047 |
| VASP | r2scan+rvv10 (spin) | 500 | Cr4Cl12 | 22.091 | 4 | −159.97105 |  | 0.0191 |
| VASP | r2scan+rvv10 (spin) | 600 | Cr2Cl6 | 22.091 | 23 | −80.05475 | 0.097 | 0.0024 |
| VASP | r2scan+rvv10 (spin) | 500 | Sn4Cl16 | 35.209 | 6 | −212.02109 |  | 0.0291 |
| VASP | r2scan+rvv10 | 600 | Sn4Cl16 | 29.959 | 4 | −212.37503 | −0.001 | 0.0086 |
| VASP | r2scan+rvv10 | 600 | Sn4Cl16 | 29.959 | 14 | −212.38389 | 0.031 | 0.0149 |
| VASP | r2scan+rvv10 | 600 | O1H2 | 650.000 | 1 | −15.06425 | −0.002 | 0.0013 |
| VASP | r2scan+rvv10 | 600 | O1H2 | 650.000 | 1 | −15.06427 | −0.002 | 0.0012 |
| VASP | r2scan+rvv10 | 600 | Cl1H1 | 975.000 | 1 | −10.09777 | −0.000 | 0.0006 |
| VASP | r2scan+rvv10 | 600 | Cl1H1 | 975.000 | 1 | −10.09772 | −0.000 | 0.0006 |
| VASP | r2scan+rvv10 (spin) | 500 | Cr4H12O12 | 7.411 | 6 | −220.67665 |  | 0.3306 |
| VASP | r2scan+rvv10 (spin) | 600 | Cr4H12O12 | 7.293 | 6 | −220.82732 | −0.076 | 0.0276 |
| VASP | r2scan+rvv10 | 500 | Cr4H12O12 | 7.293 | 6 | −209.96552 |  | 0.6065 |
| VASP | r2scan+rvv10 (spin) | 500 | Cr4H12O12 | 7.293 | 6 | −220.72107 |  | 0.0501 |
| VASP | r2scan+rvv10 (spin) | 500 | Cr4H12O12 | 7.293 | 6 | −220.71130 |  | 0.0477 |
| VASP | r2scan+rvv10 (spin) | 500 | Cr4H12O12 | 7.293 | 14 | −220.70978 |  | 0.0552 |
| VASP | r2scan+rvv10 (spin) | 600 | Cr4H12O12 | 7.293 | 23 | −220.82632 | −0.094 | 0.0275 |
| VASP | r2scan+rvv10 (spin) | 500 | Cr2Cl6 | 23.791 | 10 | −79.95654 |  | 0.0726 |
| VASP | r2scan+rvv10 (spin) | 600 | Cr2Cl6 | 22.180 | 10 | −80.05294 | 0.001 | 0.0050 |
| VASP | r2scan+rvv10 | 500 | Cr2Cl6 | 22.180 | 10 | −74.76015 |  | 0.4736 |
| VASP | r2scan+rvv10 (spin) | 500 | Cr2Cl6 | 22.180 | 10 | −80.00567 |  | 0.0054 |
| VASP | r2scan+rvv10 (spin) | 500 | Cr2Cl6 | 22.180 | 10 | −79.98527 |  | 0.0245 |
| VASP | r2scan+rvv10 (spin) | 500 | Cr4Cl12 | 22.180 | 6 | −159.99715 |  | 0.0337 |
| VASP | r2scan+rvv10 (spin) | 500 | Cr2Cl6 | 22.180 | 11 | −80.00527 |  | 0.0060 |
| VASP | r2scan+rvv10 (spin) | 500 | Cr4Cl12 | 22.180 | 6 | −159.97906 |  | 0.0305 |
| VASP | r2scan+rvv10 (spin) | 500 | Cr4Cl12 | 22.180 | 6 | −160.00965 |  | 0.0102 |
| VASP | r2scan+rvv10 (spin) | 600 | Cr2Cl6 | 22.180 | 39 | −80.05272 | 0.097 | 0.0046 |
